# Charges and bonding: NaB4SbF16, polymorph S2

Calculated with VASP (r²SCAN+rVV10, r²SCAN and HSE06).

The nominal charges in NaB4SbF16 are Na +1, B +3, Sb +3 and F -1.

Charges and bonding of NaB4SbF16 in polymorph S2
Structure: S2 (P1), 44 atoms, standing for 100% of the weight at 300 K
That share includes any other orderings that were assigned to it
Method: Bader basins of the density in r²SCAN with rVV10, by critic2

Bader charges (e) and basin volumes (Å³), as each element's mean (± is the change with lighter settings and to HSE06, and at least 0.01)
Na: +0.92 ± 0.01, nominal charge +1, volume 8.4
B: +2.51 ± 0.02, nominal charge +3, volume 1.0
Sb: +2.35 ± 0.03, nominal charge +3, volume 16.2
F: -0.83 ± 0.01, nominal charge -1, volume 14.5, sites from -0.85 to -0.71
Nominal charges are assumed with the formula, for every polymorph alike, and need not be this structure's oxidation states

Hirshfeld charges (e), as each element's mean
Na +0.25, B +0.28, Sb +0.80, F -0.14

Least density on the line between neighbours (e/Å³), as a mean, with their mean distance and the ELF there
B–F: 1.13 at 1.41 Å, ELF 0.62
Sb–F: 0.56 at 2.12 Å, ELF 0.22
Na–F: 0.10 at 2.34 Å, ELF 0.01
Only the outer shell of B counts in this ELF, which raises it beside that element even where a bond is ionic. A high value there doesn't show covalent bonding.

Range of the smooth density's electrostatic energy at the nuclei, among each element's sites (eV; not core levels: no exchange, correlation or one-centre terms)
Na 0.08, B 0.41, Sb 0.13, F 1.58

Wall time and hardware
Rough PBE steps, only to start the orbitals (for the charges), in VASP at 600 eV, 44 atoms of S2 (P1), 19 k-points, 186 bands: 257 s on 16 CPU cores (Intel(R) Xeon(R) Processor)
r²SCAN+rVV10, self-consistent (for the charges), in VASP at 600 eV, 44 atoms of S2 (P1), 19 k-points, 186 bands: 496 s on 16 CPU cores (Intel(R) Xeon(R) Processor)
r²SCAN+rVV10, ELF of converged orbitals (for the charges), in VASP at 600 eV, 44 atoms of S2 (P1), 19 k-points, 188 bands: 21 s on 16 CPU cores (Intel(R) Xeon(R) Processor)
Rough PBE steps, only to start the orbitals (for the charges' error bars), in VASP at 500 eV, 44 atoms of S2 (P1), 4 k-points, 195 bands: 33 s on 60 CPU cores (Intel(R) Xeon(R) Processor)
r²SCAN, self-consistent (for the charges' error bars), in VASP at 500 eV, 44 atoms of S2 (P1), 4 k-points, 195 bands: 61 s on 60 CPU cores (Intel(R) Xeon(R) Processor)
HSE06, self-consistent from converged r²SCAN orbitals (for the charges' error bars), in VASP at 500 eV, 44 atoms of S2 (P1), 4 k-points, 165 bands: 490 s on 60 CPU cores (Intel(R) Xeon(R) Processor)
Bader basins in critic2, 44 atoms of S2 (P1), grid 108×144×180: 7.5 s with 16 CPU threads (Intel(R) Xeon(R) Processor)
Hirshfeld charges in critic2, 44 atoms of S2 (P1), grid 108×144×180: 20.9 s with 16 CPU threads (Intel(R) Xeon(R) Processor)
